# Phonons of V3O5 in DFT: V3Sn5ClO12

Calculated with VASP (r²SCAN+rVV10) and phonopy.

## The displacements

| Run | Atom | Displacement (Å) | Energy above the undisplaced cell (meV) | Restoring force over displacement (eV/Å²) | Electronic steps |
| --- | --- | --- | --- | --- | --- |
| 1 | V 1 | −0.0200 0.0000 −0.0000 | 4.28 | 20.942 | 31 |
| 2 | V 1 | −0.0047 −0.0147 −0.0128 | 2.99 | 15.377 | 31 |
| 3 | V 1 | 0.0047 −0.0147 0.0128 | 3.67 | 17.670 | 31 |
| 4 | V 25 | −0.0200 0.0000 −0.0000 | 2.96 | 14.075 | 31 |
| 5 | V 25 | −0.0047 −0.0147 −0.0128 | 3.20 | 15.372 | 31 |
| 6 | V 25 | 0.0047 −0.0147 0.0128 | 3.25 | 15.619 | 31 |
| 7 | O 37 | −0.0200 0.0000 −0.0000 | 2.60 | 11.172 | 31 |
| 8 | O 37 | −0.0047 −0.0147 −0.0128 | 2.07 | 8.464 | 31 |
| 9 | O 37 | 0.0047 −0.0147 0.0128 | 2.19 | 11.112 | 31 |
| 10 | O 49 | −0.0200 0.0000 −0.0000 | 2.24 | 10.932 | 31 |
| 11 | O 49 | −0.0047 −0.0147 −0.0128 | 2.63 | 11.872 | 31 |
| 12 | O 49 | 0.0047 −0.0147 0.0128 | 2.84 | 12.513 | 31 |
| 13 | O 85 | −0.0047 −0.0147 −0.0128 | 2.34 | 10.674 | 31 |
| 14 | O 85 | −0.0200 0.0000 −0.0000 | 1.83 | 8.394 | 31 |
| 15 | V 1 | 0.0200 −0.0000 0.0000 | 4.31 | 20.727 | 31 |
| 16 | V 1 | 0.0047 0.0147 0.0128 | 3.39 | 15.195 | 31 |
| 17 | V 1 | −0.0047 0.0147 −0.0128 | 3.66 | 17.592 | 31 |
| 18 | O 37 | 0.0200 −0.0000 0.0000 | 2.14 | 11.337 | 31 |
| 19 | O 37 | 0.0047 0.0147 0.0128 | 1.59 | 8.466 | 31 |
| 20 | O 37 | −0.0047 0.0147 −0.0128 | 2.46 | 10.899 | 31 |
| 21 | O 49 | 0.0200 −0.0000 0.0000 | 2.39 | 10.771 | 31 |
| 22 | O 49 | 0.0047 0.0147 0.0128 | 2.33 | 11.542 | 31 |
| 23 | O 49 | −0.0047 0.0147 −0.0128 | 2.40 | 12.240 | 31 |
| 24 | O 85 | 0.0047 0.0147 0.0128 | 2.23 | 10.733 | 31 |
| 25 | V 25 | 0.0200 −0.0000 0.0000 | 2.96 | 14.069 | 31 |
| 26 | V 25 | 0.0047 0.0147 0.0128 | 3.21 | 15.364 | 31 |
| 27 | V 25 | −0.0047 0.0147 −0.0128 | 3.24 | 15.620 | 31 |
| 28 | O 85 | 0.0200 −0.0000 0.0000 | 1.85 | 8.390 | 31 |

## The run that the report quotes

```
DAV:  25    -0.117757075332E+04   -0.13423E-03   -0.84192E-04 35576   0.526E-02    0.319E-02
DAV:  26    -0.117757081943E+04   -0.66109E-04   -0.46368E-04 42296   0.392E-02    0.280E-02
DAV:  27    -0.117757085571E+04   -0.36279E-04   -0.23536E-04 30984   0.328E-02    0.238E-02
DAV:  28    -0.117757088814E+04   -0.32429E-04   -0.15867E-04 35960   0.357E-02    0.189E-02
DAV:  29    -0.117757090517E+04   -0.17028E-04   -0.94091E-05 37784   0.273E-02    0.159E-02
DAV:  30    -0.117757091092E+04   -0.57543E-05   -0.39869E-05 26928   0.205E-02    0.126E-02
DAV:  31    -0.117757091180E+04   -0.87862E-06   -0.22179E-05 26880   0.179E-02
   1 F= -.11775709E+04 E0= -.11774650E+04  d E =-.211850E+00  mag=    60.0012
```

```
  FREE ENERGIE OF THE ION-ELECTRON SYSTEM (eV)
  ---------------------------------------------------
  free  energy   TOTEN  =     -1177.57091180 eV

  energy  without entropy=    -1177.35906176  energy(sigma->0) =    -1177.46498678
 POSITION                                       TOTAL-FORCE (eV/Angst)
 -----------------------------------------------------------------------------------
      0.18720     -9.18614      4.27909        -0.000743      0.003591     -0.003648
     -2.17497     -6.70490     -2.18953         0.000982      0.003378      0.001781
     -2.17497    -11.66738     -2.18953        -0.003408      0.002855     -0.000183
     -4.81516     -6.70490      4.27539         0.003170      0.007625      0.005363
     -7.17733     -4.22366     -2.19323        -0.000621     -0.000318      0.002956
     -7.17733     -9.18614     -2.19323         0.000394      0.003870      0.001597
     -8.49742    -10.66376      1.03923        -0.086155     -0.029351     -0.042769
    -10.85959     -8.18252     -5.42939        -0.001775     -0.004241      0.000800
     -8.49742     -5.70128      1.03923         0.002306     -0.002542      0.004411
     -3.49506     -8.18252      1.04293        -0.000685     -0.004853     -0.000572
     -3.49506    -13.14500      1.04293        -0.000313     -0.003563      0.000681
     -3.49506     -3.22005      1.04293        -0.001735     -0.003356      0.000128
     -0.35901     -6.65495      2.87281        -0.004205      0.006664      0.006664
     -2.72118     -4.17372     -3.59582         0.001348      0.016229      0.000057
     -2.72118     -9.13619     -3.59582        -0.004085      0.008662      0.002332
     -5.36136     -4.17372      2.86911        -0.004543      0.009107      0.003448
     -5.36136     -9.13619      2.86911        -0.023786      0.008414      0.003503
     -7.72353     -6.65495     -3.59952        -0.003669      0.005686      0.005547
     -4.04127     -0.78876     -0.36335        -0.003674     -0.009064      0.003632
     -4.04127     -5.75124     -0.36335        -0.002018     -0.009861      0.002164
     -4.04127    -10.71371     -0.36335        -0.005588     -0.009670      0.005125
     -9.04363    -13.19495     -0.36705        -0.002338     -0.007105      0.004073
     -9.04363     -3.27000     -0.36705        -0.004618     -0.009912      0.000684
     -9.04363     -8.23247     -0.36705         0.003917     -0.013998      0.000705
     -7.28353    -10.71371      3.58842        -0.024365     -0.002169     -0.028875
     -9.64570     -8.23247     -2.88020         0.004515     -0.008834     -0.002797
     -7.28353     -5.75123      3.58842         0.000079     -0.007121     -0.002858
     -2.28118     -8.23247      3.59212         0.004925     -0.008228     -0.002834
     -4.64335     -5.75123     -2.87651         0.005404     -0.007731     -0.003044
     -4.64335    -10.71371     -2.87651         0.003930     -0.008272     -0.000789
     -5.96344     -9.13619      0.35596        -0.038655     -0.014653      0.029043
     -5.96344    -14.09866      0.35596         0.003779      0.007720     -0.004311
     -5.96344     -4.17371      0.35596         0.004696      0.008838     -0.005027
     -0.96108     -6.65495      0.35966         0.002788      0.009123     -0.003742
     -0.96108    -11.61742      0.35966         0.007890      0.011529     -0.000925
     -0.96108     -1.69247      0.35966         0.003275      0.009426     -0.001923
     -7.82974     -8.18252      2.18214        -0.001689     -0.004442      0.020401
    -10.19191     -5.70128     -4.28649         0.007844      0.002670      0.003030
     -7.82974     -3.22005      2.18214         0.001119     -0.004271     -0.000385
     -2.82738     -5.70129      2.18584        -0.001357     -0.003261     -0.002064
     -2.82738    -10.66376      2.18584        -0.006933      0.001697     -0.006798
     -5.18955     -8.18252     -4.28279        -0.000529     -0.003111     -0.001672
      0.85488     -6.70490      5.42200         0.001664      0.003042     -0.001499
     -1.50729     -4.22366     -1.04663         0.001542      0.002383     -0.001523
     -1.50729     -9.18614     -1.04663        -0.003380      0.004990     -0.004371
     -6.50965    -11.66738     -1.05033        -0.002562      0.003499     -0.000754
     -6.50965     -1.74243     -1.05033         0.002893      0.002657      0.002569
     -6.50965     -6.70490     -1.05033        -0.002900      0.002285     -0.003134
     -6.98249     -8.40948      4.84500        -0.000188      0.004075     -0.002738
     -9.34466     -5.92824     -1.62363        -0.000990     -0.003982      0.003746
     -9.34466    -10.89072     -1.62363         0.007933      0.002302      0.006579
     -1.98014     -5.92824      4.84870         0.000388     -0.000613      0.001011
     -4.34231     -3.44700     -1.61993        -0.000233     -0.000132     -0.000241
     -4.34231     -8.40948     -1.61993         0.001279      0.001878     -0.001316
     -5.66240    -11.44042      1.61253        -0.032033      0.022776      0.016012
     -8.02457     -8.95918     -4.85609        -0.000046     -0.001743      0.001652
     -5.66240     -6.47794      1.61253        -0.002693     -0.000483      0.002145
     -0.66005     -8.95918      1.61623         0.006932     -0.009253      0.002734
     -3.02222     -6.47794     -4.85239         0.002338     -0.000802     -0.001788
     -0.66005     -3.99671      1.61623        -0.000551      0.000713      0.000463
     -7.05715     -9.90131      1.80446         0.418272      0.023477      0.010550
     -9.39932     -7.42007     -4.66415         0.000565     -0.000541      0.000557
     -7.03715     -4.93883      1.80448         0.000409     -0.002408     -0.000159
     -2.03479     -7.42007      1.80817        -0.000162     -0.001288      0.000807
     -2.03479    -12.38255      1.80817        -0.000658     -0.007112     -0.001717
     -2.03479     -2.45760      1.80817         0.000309     -0.002774      0.001207
     -0.71470     -2.50488     -1.42429        -0.004844      0.006327      0.019820
     -0.71470     -7.46735     -1.42429        -0.004126      0.003310     -0.001096
     -0.71470    -12.42983     -1.42429        -0.001163      0.004422      0.000177
     -3.35489     -7.46735      5.04064        -0.004081      0.003543     -0.003156
     -5.71706     -4.98612     -1.42799        -0.001067      0.001867     -0.000264
     -5.71706     -9.94859     -1.42799        -0.004906      0.011613      0.017935
     -9.29001     -7.42007      1.41689        -0.053347      0.032849     -0.030083
     -9.29001    -12.38255      1.41689        -0.052662     -0.079699      0.014762
     -9.29001     -2.45760      1.41689        -0.000473     -0.002295     -0.000233
     -4.28765     -4.93883      1.42059         0.000034     -0.003785      0.000509
     -4.28765     -9.90131      1.42059        -0.092964     -0.002406      0.029504
     -6.64982     -7.42007     -5.04803        -0.000276     -0.001533      0.000944
     -0.60539     -7.46735      4.65675        -0.001215      0.005051      0.000288
     -2.96756     -4.98612     -1.81187         0.000187      0.002287      0.001916
     -2.96756     -9.94859     -1.81187         0.009476      0.007849      0.003339
     -7.96992    -12.42983     -1.81557         0.002718     -0.002358     -0.005646
     -7.96992     -2.50488     -1.81557         0.011623      0.019347     -0.031610
     -7.96992     -7.46735     -1.81557         0.005763      0.005139     -0.002901
     -6.32245     -7.44371      3.22877         0.032441     -0.013747      0.008384
     -8.68462     -4.96247     -3.23986         0.022238     -0.003254     -0.017628
     -8.68462     -9.92495     -3.23986        -0.000331      0.000447     -0.003168
     -1.32009     -4.96248      3.23246         0.002841     -0.001243     -0.000904
     -1.32009     -9.92495      3.23246        -0.003890      0.001488      0.006943
     -3.68226     -7.44371     -3.23616         0.001014     -0.001313     -0.000667
      0.00000      0.00000      0.00000        -0.002272     -0.003869     -0.002179
     -0.00000     -4.96248     -0.00000        -0.001095     -0.001579      0.000226
      0.00000     -9.92495      0.00000        -0.072845      0.022428     -0.048329
     -5.00235    -12.40619     -0.00370        -0.009286      0.010317      0.012106
     -5.00235     -2.48124     -0.00370        -0.001607     -0.000508      0.000340
     -5.00235     -7.44371     -0.00370        -0.008886     -0.010793      0.006976
 -----------------------------------------------------------------------------------
    total drift:                               -0.000845     -0.000471      0.000708
```

## Frequencies at the wave vectors that the supercell holds, in THz

(−0.333, −0.333, 0.000): 2.48 2.83 4.48 4.70 4.89 5.20 5.43 6.16 6.22 6.72 7.47 7.58 7.63 7.96 8.44 8.49 9.22 9.39 9.49 10.16 10.46 10.58 10.74 10.85 11.02 11.09 11.47 11.67 12.12 12.33 12.77 13.22 13.45 13.62 13.96 14.18 14.19 14.50 14.64 15.03 15.38 15.44 16.24 16.62 17.05 17.46 17.74 17.87

(−0.333, 0.167, 0.500): 3.09 3.09 4.22 4.22 4.91 4.91 5.68 5.68 6.61 6.61 7.44 7.44 8.08 8.08 8.43 8.43 8.70 8.70 9.71 9.71 10.45 10.45 10.96 10.96 11.41 11.41 11.72 11.72 12.12 12.12 12.95 12.95 13.29 13.29 14.06 14.06 14.55 14.55 15.16 15.16 15.32 15.32 16.32 16.32 16.87 16.87 17.91 17.91

(0.000, 0.500, 0.500): 3.60 3.60 4.24 4.24 4.65 4.65 5.71 5.71 6.86 6.86 7.58 7.58 8.15 8.15 8.78 8.78 8.87 8.87 9.76 9.76 10.56 10.56 11.10 11.10 11.29 11.29 11.58 11.58 12.11 12.11 12.65 12.65 13.15 13.15 13.38 13.38 14.03 14.03 14.77 14.77 15.21 15.21 16.78 16.78 17.34 17.34 18.06 18.06
